# A pull to the peak of the stress for S1: Ba2Ge3Br16

Its self-consistent runs, the preliminary ones and those for corrections included. Energies and band edges depend on the cutoff and k-points, and different programs and functionals share no zero. A gap that is reported also takes in k-points off these meshes
| Program | Functional | Cutoff (eV) | Cell | Å³/atom | k-points | Energy (eV) | Band edges on its mesh (eV) | Pressure (GPa) | Largest force (eV/Å) |
| --- | --- | --- | --- | --- | --- | --- | --- | --- | --- |
| Our DFT code | r2scan+rvv10 | 500 | Ba4Ge6Br32 | 35.489 | 5 | −139035.55883 | 1.6224 4.2762 | −0.002 | 0.0023 |
| Our DFT code | r2scan+rvv10 | 500 | Ba4Ge6Br32 | 35.489 | 18 | −139035.55918 | 1.6223 4.2762 | −0.002 | 0.0023 |
| Our DFT code | r2scan+rvv10 | 500 | Ba4Ge6Br32 | 35.644 | 7 | −139035.55328 | 1.5867 4.2357 | −0.061 | 0.0006 |
| Our DFT code | r2scan+rvv10 | 500 | Ba4Ge6Br32 | 36.001 | 7 | −139035.54415 | 1.4921 4.1612 | −0.154 | 0.0005 |
| Our DFT code | r2scan+rvv10 | 500 | Ba4Ge6Br32 | 36.001 | 7 | −139035.54444 | 1.5004 4.1553 | −0.149 | 0.0013 |
| Our DFT code | r2scan+rvv10 | 500 | Ba4Ge6Br32 | 35.642 | 7 | −139035.54955 | 1.5815 4.2384 | −0.063 | 0.0015 |
| Our DFT code | r2scan+rvv10 | 500 | Ba4Ge6Br32 | 35.642 | 7 | −139035.54786 | 1.5670 4.2413 | −0.049 | 0.0005 |
| Our DFT code | r2scan+rvv10 | 500 | Ba4Ge6Br32 | 35.642 | 7 | −139035.54532 | 1.5972 4.2371 | −0.059 | 0.0007 |
| Our DFT code | r2scan+rvv10 | 500 | Ba4Ge6Br32 | 35.562 | 7 | −139035.55361 | 1.6064 4.2540 | −0.038 | 0.0011 |
| Our DFT code | r2scan+rvv10 | 500 | Ba4Ge6Br32 | 35.755 | 7 | −139035.47165 | 1.5805 4.1907 | −0.134 | 0.0009 |
| Our DFT code | r2scan+rvv10 | 500 | Ba4Ge6Br32 | 35.852 | 7 | −139035.47198 | 1.5543 4.1691 | −0.161 | 0.0011 |
| Our DFT code | r2scan+rvv10 | 500 | Ba4Ge6Br32 | 36.182 | 7 | −139035.21892 | 1.5403 4.0668 | −0.283 | 0.0018 |
| Our DFT code | r2scan+rvv10 | 500 | Ba4Ge6Br32 | 36.286 | 7 | −139035.21959 | 1.5186 4.0429 | −0.310 | 0.0012 |
| Our DFT code | r2scan+rvv10 | 500 | Ba4Ge6Br32 | 36.662 | 7 | −139034.87705 | 1.6615 3.9245 | −0.223 | 0.0006 |
| Our DFT code | r2scan+rvv10 | 500 | Ba4Ge6Br32 | 36.480 | 7 | −139034.98436 | 1.7201 3.9511 | −0.223 | 0.0001 |
| Our DFT code | r2scan+rvv10 | 500 | Ba4Ge6Br32 | 35.932 | 7 | −139035.02765 | 1.8535 4.0686 | −0.115 | 0.0001 |
| Our DFT code | r2scan+rvv10 | 500 | Ba4Ge6Br32 | 36.040 | 7 | −139035.02801 | 1.8271 4.0442 | −0.142 | 0.0010 |
| Our DFT code | r2scan+rvv10 | 500 | Ba4Ge6Br32 | 36.077 | 7 | −139035.36530 | 1.5283 4.1050 | −0.242 | 0.0007 |
| Our DFT code | r2scan+rvv10 | 500 | Ba4Ge6Br32 | 36.482 | 7 | −139035.03898 | 1.5115 3.9857 | −0.362 | 0.0006 |
| Our DFT code | r2scan+rvv10 | 500 | Ba4Ge6Br32 | 36.534 | 7 | −139035.03930 | 1.5003 3.9734 | −0.375 | 0.0004 |
| Our DFT code | r2scan+rvv10 | 500 | Ba4Ge6Br32 | 36.412 | 7 | −139035.13336 | 1.5090 4.0080 | −0.345 | 0.0010 |
| Our DFT code | r2scan+rvv10 | 500 | Ba4Ge6Br32 | 36.653 | 7 | −139034.93884 | 1.4889 3.9395 | −0.398 | 0.0003 |
| Our DFT code | r2scan+rvv10 | 500 | Ba4Ge6Br32 | 36.650 | 7 | −139034.93936 | 1.4957 3.9389 | −0.396 | 0.0005 |
| Our DFT code | r2scan+rvv10 | 500 | Ba4Ge6Br32 | 36.614 | 7 | −139034.95587 | 1.6432 3.9385 | −0.263 | 0.0007 |
| Our DFT code | r2scan+rvv10 | 500 | Ba4Ge6Br32 | 36.306 | 7 | −139035.04112 | 1.7380 3.9981 | −0.201 | 0.0003 |
| Our DFT code | r2scan+rvv10 | 500 | Ba4Ge6Br32 | 35.854 | 7 | −139035.05890 | 1.8520 4.0965 | −0.093 | 0.0006 |
| Our DFT code | r2scan+rvv10 | 500 | Ba4Ge6Br32 | 35.996 | 7 | −139035.06124 | 1.8180 4.0639 | −0.130 | 0.0005 |
| Our DFT code | r2scan+rvv10 | 500 | Ba4Ge6Br32 | 35.974 | 7 | −139035.06133 | 1.8241 4.0688 | −0.124 | 0.0008 |
